# Carrier masses: SrCoCu3O4, polymorph S185

The nominal charges in SrCoCu3O4 are Sr +2, Co +3, Cu +1 and O -2.

Band edges (VASP, r²SCAN+U without spin–orbit coupling; interpolated by BoltzTraP2)
| State | Share that it stands for at 300 K | k-points | Valence top (eV) | Conduction bottom (eV) | Gap (eV) | Fit's miss at held-out points (meV) |
| --- | --- | --- | --- | --- | --- | --- |
| S185 | 1.00 | 148 | 3.595 | 4.371 | 0.776 | 1.1 |

Spins
U − J is 4 eV on Co d, as fixed by matching half of HSE06's gap in this compound. The moments were started parallel, as in the lowest of the calculated orders, and the cell ended with 8.0 μB. That state is kept at every temperature. That parts the two spins' edges by 143 meV for holes and 797 meV for electrons. Once heat disorders the moments both spins would count alike, which can double a band's effective density of states and add up to (k/e) ln 2 to the size of its Seebeck coefficient.

Effective masses at 300 K and a net doping of 10¹⁷ per cm³, in mₑ (BoltzTraP2; the conductivity mass is the harmonic mean of three perpendicular axes; k and [u v w], a lattice direction within 8°, refer to the cell that was run, which may be oblique and unlike the conventional one, and directions in round brackets are Cartesian in its frame; ± is the largest change with a tenth of the k-points left out)
| State | Carriers | Edge at k | Valleys there, with spin | Band's width (eV) | Conductivity mass | Lightest | Heaviest | Density-of-states mass |
| --- | --- | --- | --- | --- | --- | --- | --- | --- |
| S185 | holes | (0, 0.5, 0.5) | 1 | 0.46 | 2.00 ± 0.01 | 1.4 along (−0.22, 0.03, 0.97) | 3.6 along (0.78, −0.59, 0.19) | 1.2 |
| S185 | electrons | (0.375, 0.333, −0.333), in a valley that is flat to 10 meV as far as (0.5, 0.5, 0.5) | 1 | 0.21 | 5.40 ± 0.05 | 4.0 along [−1 2 1] | 7.3 along (−0.15, −0.55, 0.82) | 4.6 |

The undoped crystal, with the gap for atoms at rest as these bands have it
| State | T (K) | Gap (eV) | N_c (per cm³) | N_v (per cm³) | Carriers of each kind (per cm³) |
| --- | --- | --- | --- | --- | --- |
| S185 | 300 | 0.78 | 2.5×10²⁰ | 3.4×10¹⁹ | 2.8×10¹³ |
| S185 | 600 | 0.78 | 7.7×10²⁰ | 1.7×10²⁰ | 2.0×10¹⁷ |
| S185 | 900 | 0.78 | 1.4×10²¹ | 5.1×10²⁰ | 5.6×10¹⁸ |

The doped crystal at 300 K with one time between collisions (none for a conductivity mass over 3, and no Hall factor across an axis with such a mass)
| State | Carriers | Hall factor at 10¹⁷, for a field along the lightest, middle and heaviest axes |
| --- | --- | --- |
| S185 | holes | none, none, 0.99 |

No mobility from the Boltzmann equation
For holes and electrons: Moments that heat has disordered would scatter the carriers and change their bands, which this calculation leaves out.

The open shells' filling is the one in which this run settled, from one start. If another filling lies lower, the gap could differ, and the masses by far more than their error bars.

Wall time and hardware
VASP, r²SCAN+U, the density and the bands at 148 k-points, with their fit; 18 atoms; 1888 s on 16 CPUs (AMD EPYC)
BoltzTraP2, four fits of the bands with their transport sums; 18 atoms; 28 s on 4 CPUs (AMD EPYC)
BoltzTraP2, one fit with the sums for the Hall factor; 18 atoms; 21 s on 16 CPUs (AMD EPYC)
